# A pull to the peak of the stress for F1-1: Na4Li4In5Cu5P6

Its self-consistent runs, the preliminary ones and those for corrections included. Energies and band edges depend on the cutoff and k-points, and different programs and functionals share no zero
| Program | Functional | Cutoff (eV) | Cell | Å³/atom | k-points | Energy (eV) | Pressure (GPa) | Largest force (eV/Å) |
| --- | --- | --- | --- | --- | --- | --- | --- | --- |
| Our DFT code | r2scan+rvv10 | 500 | Na8Li8Cu10In10P12 | 17.947 | 21 | −145069.46231 | −0.001 | 0.0052 |
| Our DFT code | r2scan+rvv10 | 500 | Na8Li8Cu10In10P12 | 17.947 | 35 | −145069.41674 | 0.005 | 0.0635 |
| Our DFT code | r2scan+rvv10 | 500 | Na8Li8Cu10In10P12 | 18.025 | 32 | −145069.43427 | −0.214 | 0.0009 |
| Our DFT code | r2scan+rvv10 | 500 | Na8Li8Cu10In10P12 | 18.225 | 32 | −145069.40463 | −0.847 | 0.0009 |
| Our DFT code | r2scan+rvv10 | 500 | Na8Li8Cu10In10P12 | 18.184 | 32 | −145069.40741 | −0.638 | 0.0021 |
| Our DFT code | r2scan+rvv10 | 500 | Na8Li8Cu10In10P12 | 18.024 | 32 | −145069.41705 | −0.178 | 0.0006 |
| Our DFT code | r2scan+rvv10 | 500 | Na8Li8Cu10In10P12 | 18.027 | 32 | −145069.43481 | −0.230 | 0.0009 |
| Our DFT code | r2scan+rvv10 | 500 | Na8Li8Cu10In10P12 | 18.257 | 32 | −145069.16585 | −0.756 | 0.0007 |
| Our DFT code | r2scan+rvv10 | 500 | Na8Li8Cu10In10P12 | 18.290 | 32 | −145069.16653 | −0.852 | 0.0010 |
| Our DFT code | r2scan+rvv10 | 500 | Na8Li8Cu10In10P12 | 18.619 | 32 | −145068.44327 | −1.275 | 0.0014 |
| Our DFT code | r2scan+rvv10 | 500 | Na8Li8Cu10In10P12 | 18.662 | 32 | −145068.44476 | −1.368 | 0.0015 |
| Our DFT code | r2scan+rvv10 | 500 | Na8Li8Cu10In10P12 | 19.012 | 32 | −145068.04234 | −0.293 | 0.0096 |
| Our DFT code | r2scan+rvv10 | 500 | Na8Li8Cu10In10P12 | 19.260 | 32 | −145068.28161 | −0.812 | 0.0051 |
| Our DFT code | r2scan+rvv10 | 500 | Na8Li8Cu10In10P12 | 19.510 | 32 | −145068.42734 | −1.324 | 0.0038 |
| Our DFT code | r2scan+rvv10 | 500 | Na8Li8Cu10In10P12 | 19.300 | 32 | −145068.49267 | −0.817 | 0.0084 |
| Our DFT code | r2scan+rvv10 | 500 | Na8Li8Cu10In10P12 | 19.284 | 32 | −145068.49269 | −0.786 | 0.0066 |
| Our DFT code | r2scan+rvv10 | 500 | Na8Li8Cu10In10P12 | 18.479 | 32 | −145068.84691 | −1.184 | 0.0016 |
| Our DFT code | r2scan+rvv10 | 500 | Na8Li8Cu10In10P12 | 18.840 | 32 | −145068.24945 | −0.161 | 0.0052 |
| Our DFT code | r2scan+rvv10 | 500 | Na8Li8Cu10In10P12 | 19.072 | 32 | −145068.50250 | −0.645 | 0.0071 |
| Our DFT code | r2scan+rvv10 | 500 | Na8Li8Cu10In10P12 | 19.266 | 32 | −145068.65976 | −1.037 | 0.0082 |
| Our DFT code | r2scan+rvv10 | 500 | Na8Li8Cu10In10P12 | 19.085 | 32 | −145068.70876 | −0.569 | 0.0092 |
| Our DFT code | r2scan+rvv10 | 500 | Na8Li8Cu10In10P12 | 19.086 | 32 | −145068.70847 | −0.574 | 0.0087 |
| Our DFT code | r2scan+rvv10 | 500 | Na8Li8Cu10In10P12 | 18.571 | 32 | −145068.65390 | −1.300 | 0.0079 |
| Our DFT code | r2scan+rvv10 | 500 | Na8Li8Cu10In10P12 | 18.752 | 32 | −145068.22674 | −1.371 | 0.0084 |
| Our DFT code | r2scan+rvv10 | 500 | Na8Li8Cu10In10P12 | 18.773 | 32 | −145068.22759 | −1.393 | 0.0044 |
